# The study of a defect in HSE06 for S4: Sr2HSN

Its self-consistent runs, the preliminary ones and those for corrections included. Energies and band edges depend on the cutoff and k-points, and different programs and functionals share no zero. A gap that is reported also takes in k-points off these meshes
| Program | Functional | Cutoff (eV) | Cell | Å³/atom | k-points | Energy (eV) | Band edges on its mesh (eV) | Pressure (GPa) | Largest force (eV/Å) |
| --- | --- | --- | --- | --- | --- | --- | --- | --- | --- |
| Our DFT code | r2scan+rvv10 | 500 | Sr4N2H2S2 | 19.283 | 16 | −16840.87494 | 6.2545 9.1340 | −0.253 | 0.0370 |
| Our DFT code | r2scan+rvv10 | 500 | Sr4N2H2S2 | 19.202 | 16 | −16840.87727 | 6.3032 9.1576 | 0.007 | 0.0057 |
| Our DFT code | r2scan+rvv10 | 500 | Sr4N2H2S2 | 19.202 | 45 | −16840.87796 | 6.3032 9.1576 | 0.007 | 0.0064 |
| Our DFT code | pbe | 500 | Sr4N2H2S2 | 19.202 | 16 | −16793.38322 | 6.5542 9.0290 | 1.524 | 0.2082 |
| Our DFT code | pbe | 500 | Sr4N2H2S2 | 19.202 | 45 | −16793.38419 | 6.5540 9.0290 | 1.525 | 0.2069 |
| Our DFT code | pbe | 500 | Sr4N2H2S2 | 19.202 | 45 | −16793.38419 | 6.5540 9.0290 |  |  |
| Our DFT code | hse06 (the frozen core as stored) | 500 | Sr4N2H2S2 | 19.202 | 22 | −16805.03343 | 5.8254 9.3612 |  |  |
| Our DFT code | pbe | 500 | Sr4N2H2S2 | 19.202 | 28 | −16793.38416 | 6.5540 9.0290 | 1.524 | 0.2066 |
| VASP | pbe | 420 | Sr4N2H2S2 | 19.202 | 28 | −50.82129 |  | 1.242 | 0.2708 |
| VASP | r2scan+rvv10 | 420 | Sr4N2H2S2 | 19.202 | 28 | −114.81055 |  | −0.308 | 0.1442 |
| Our DFT code | r2scan | 500 | Sr4N2H2S2 | 19.202 | 16 | −16848.31529 | 6.3237 9.2202 | 0.757 | 0.0666 |
| Our DFT code | r2scan | 500 | Sr4N2H2S2 | 19.202 | 45 | −16848.31597 | 6.3236 9.2202 | 0.757 | 0.0669 |
| Our DFT code | r2scan | 500 | Sr4N2H2S2 | 19.202 | 16 | −16848.31529 | 6.3237 9.2202 |  |  |
| Our DFT code | r2scan | 500 | Sr4N2H2S2 | 19.202 | 46 | −16848.31592 | 6.3236 9.2202 |  |  |

Its other runs
| Program | Run | Functional | Cutoff or basis | Atoms | k-mesh | Charge | Energy (eV) |
| --- | --- | --- | --- | --- | --- | --- | --- |
| VASP | supercell | pbesol | 420 eV | 50 | one point |  | −264.89723 |
| VASP | supercell | pbesol | 420 eV | 49 | one point | +2 | −262.91612 |
| VASP | supercell | pbesol | 420 eV | 49 | one point |  | −255.97907 |
| VASP | supercell | pbesol | 420 eV | 49 | one point |  | −255.97858 |
| VASP | supercell | pbesol | 420 eV | 49 | one point | +1 | −259.76261 |
| VASP | supercell | pbesol | 420 eV | 49 | one point | +1 | −259.76354 |
| VASP | supercell | pbesol | 420 eV | 49 | one point | +1 | −259.76420 |
| VASP | supercell | r2scan+rvv10 | 420 eV | 50 | one point |  | −573.60363 |
| VASP | supercell | r2scan+rvv10 | 420 eV | 49 | one point | +2 | −567.59520 |
| VASP | supercell | r2scan+rvv10 | 420 eV | 49 | one point |  | −560.56377 |
| VASP | supercell | r2scan+rvv10 | 420 eV | 49 | one point | +1 | −564.53763 |
| VASP | supercell | hse06 | 420 eV | 49 | one point | +2 | −289.87646 |
| VASP | supercell | hse06 | 420 eV | 50 | one point |  | −292.80011 |
| VASP | supercell | hse06 | 420 eV | 49 | one point | +1 | −286.71602 |
| VASP | supercell | hse06 | 420 eV | 49 | one point |  | −282.77842 |
